# A search for hops corrected by DFT for Ca2GeO4: Ca9Ge4Kr5O27

Its self-consistent runs. VASP's pressures are less well converged than its energies
| Program | Functional | Cutoff (eV) | Cell | Å³/atom | k-points | Energy (eV) | Pressure (GPa) | Largest force (eV/Å) |
| --- | --- | --- | --- | --- | --- | --- | --- | --- |
| VASP | r2scan+rvv10 (charge +2) | 600 | Ca16Ge8O31 | 14.546 | 1 | −633.12493 | −3.541 | 3.9449 |
| VASP | r2scan+rvv10 (charge +2) | 600 | Ca16Ge8O31 | 14.546 | 1 | −634.10666 | −3.087 | 2.6632 |
| VASP | r2scan+rvv10 (charge +2) | 600 | Ca16Ge8O31 | 14.546 | 1 | −634.79582 | −2.515 | 1.4601 |
| VASP | r2scan+rvv10 (charge +2) | 600 | Ca16Ge8O31 | 14.546 | 1 | −634.93431 | −2.211 | 0.6462 |
| VASP | r2scan+rvv10 (charge +2) | 600 | Ca16Ge8O31 | 14.546 | 1 | −634.95352 | −2.187 | 1.0061 |
| VASP | r2scan+rvv10 (charge +2) | 600 | Ca16Ge8O31 | 14.546 | 1 | −634.95910 | −2.154 | 0.4887 |
| VASP | r2scan+rvv10 (charge +2) | 600 | Ca16Ge8O31 | 14.546 | 1 | −633.38445 | −3.505 | 4.4424 |
| VASP | r2scan+rvv10 (charge +2) | 600 | Ca16Ge8O31 | 14.546 | 1 | −634.64866 | −3.194 | 3.8364 |
| VASP | r2scan+rvv10 (charge +2) | 600 | Ca16Ge8O31 | 14.546 | 1 | −635.65291 | −2.804 | 2.8207 |
| VASP | r2scan+rvv10 (charge +2) | 600 | Ca16Ge8O31 | 14.546 | 1 | −636.12206 | −2.573 | 1.4697 |
| VASP | r2scan+rvv10 (charge +2) | 600 | Ca16Ge8O31 | 14.546 | 1 | −636.25978 | −2.356 | 1.5728 |
| VASP | r2scan+rvv10 (charge +2) | 600 | Ca16Ge8O31 | 14.546 | 1 | −636.17756 | −2.542 | 2.6614 |
| VASP | r2scan+rvv10 (charge +2) | 600 | Ca16Ge8O31 | 14.546 | 1 | −636.30973 | −2.484 | 0.9592 |
| VASP | r2scan+rvv10 (charge +2) | 600 | Ca16Ge8O31 | 14.546 | 1 | −636.19737 | −2.230 | 3.3603 |
| VASP | r2scan+rvv10 (charge +2) | 600 | Ca16Ge8O31 | 14.546 | 1 | −636.32810 | −2.370 | 0.1791 |
| VASP | r2scan+rvv10 (charge +2) | 600 | Ca16Ge8O31 | 14.546 | 1 | −633.17342 | −3.573 | 4.5697 |
| VASP | r2scan+rvv10 (charge +2) | 600 | Ca16Ge8O31 | 14.546 | 1 | −634.44466 | −3.283 | 3.8786 |
| VASP | r2scan+rvv10 (charge +2) | 600 | Ca16Ge8O31 | 14.546 | 1 | −635.44044 | −2.934 | 2.8303 |
| VASP | r2scan+rvv10 (charge +2) | 600 | Ca16Ge8O31 | 14.546 | 1 | −635.89242 | −2.764 | 1.3930 |
| VASP | r2scan+rvv10 (charge +2) | 600 | Ca16Ge8O31 | 14.546 | 1 | −636.03165 | −2.397 | 0.6893 |
| VASP | r2scan+rvv10 (charge +2) | 600 | Ca16Ge8O31 | 14.546 | 1 | −635.99537 | −2.725 | 1.8552 |
| VASP | r2scan+rvv10 (charge +2) | 600 | Ca16Ge8O31 | 14.546 | 1 | −636.05741 | −2.634 | 0.5416 |
| VASP | r2scan+rvv10 (charge +2) | 600 | Ca16Ge8O31 | 14.546 | 1 | −632.23860 | −4.431 | 3.9575 |
| VASP | r2scan+rvv10 (charge +2) | 600 | Ca16Ge8O31 | 14.546 | 1 | −634.07440 | −3.508 | 1.2460 |
| VASP | r2scan+rvv10 (charge +2) | 600 | Ca16Ge8O31 | 14.546 | 1 | −634.13290 | −3.194 | 0.6785 |
| VASP | r2scan+rvv10 (charge +2) | 600 | Ca16Ge8O31 | 14.546 | 1 | −634.09458 | −3.165 | 1.1679 |
| VASP | r2scan+rvv10 (charge +2) | 600 | Ca16Ge8O31 | 14.546 | 1 | −633.58353 | −2.742 | 3.2994 |
| VASP | r2scan+rvv10 (charge +2) | 600 | Ca16Ge8O31 | 14.546 | 1 | −634.18485 | −3.001 | 0.3632 |
| VASP | r2scan+rvv10 (charge +2) | 600 | Ca16Ge8O31 | 14.546 | 1 | −634.18296 | −3.138 | 0.4263 |
| VASP | r2scan+rvv10 (charge +2) | 600 | Ca16Ge8O31 | 14.546 | 1 | −634.25325 | −3.108 | 1.0357 |
